# The linear electro-optic effect: CsAlSnAs2, polymorph F1

The nominal charges in CsAlSnAs2 are Cs +1, Al +3, Sn +2 and As -3.

## Ordering F1-3 (P1)

It stands for 16% of the polymorph at 300 K. Its modes are its own, so what follows isn't averaged with other orderings.

The modes are from r²SCAN+rVV10, and the response to a field from r²SCAN, in our DFT code.

A field changes the inverse of ε∞ by r times the field, which is the linear electro-optic effect. In a field too fast for the crystal to change its shape, r has two parts. The electrons' is −4d/n⁴ along a principal axis, from the second-harmonic tensor d that was calculated with the piezoelectricity. In pm/V, with the light's pairs xx, yy, zz, yz, xz and xy as rows and the field along x, y and z as columns, it is:

```
-0.001  -0.169   0.082
 0.000   0.134   0.062
-0.004  -0.178  -0.323
-0.001   0.090  -0.296
 0.062   0.000  -0.004
-0.227   0.000  -0.001
```

The ions' part comes from modes that both carry a dipole p and have a Raman tensor R. A field E moves the mode by p·E/ω², which changes ε∞ by 4πR/V times that. The dipoles and tensors are those calculated for the infrared and Raman spectra. Each mode gives the following to r₃₃, the largest entry of the whole, and to its own largest entry, in pm/V:

| cm⁻¹ | Symmetry | Size of p (e/√amu) | Size of R (Å²/√amu) | To r₃₃ | Its largest |
| --- | --- | --- | --- | --- | --- |
| 29.5 | A | 0.0274 | 0.312 | 0.0020 | 0.0257 |
| 31.6 | A | 0.0946 | 0.174 | 0.0000 | 0.0903 |
| 32.4 | A | 0.0234 | 1.355 | 0.0007 | 0.1289 |
| 33.5 | A | 0.0466 | 1.529 | -0.0116 | 0.3448 |
| 37.1 | A | 0.0463 | 0.127 | 0.0001 | 0.0088 |
| 38.7 | A | 0.1698 | 0.298 | -0.0045 | 0.1709 |
| 39.2 | A | 0.0160 | 0.559 | 0.0001 | 0.0117 |
| 42.5 | A | 0.2002 | 0.793 | 0.0334 | 0.4144 |
| 43.5 | A | 0.0148 | 0.179 | -0.0003 | 0.0036 |
| 44.3 | A | 0.1037 | 1.133 | -0.0051 | 0.3152 |
| 46.7 | A | 0.0058 | 0.150 | 0.0000 | 0.0009 |
| 47.7 | A | 0.0015 | 0.777 | 0.0000 | 0.0011 |
| 48.5 | A | 0.0096 | 0.415 | 0.0001 | 0.0038 |
| 52.6 | A | 0.2087 | 0.112 | -0.0133 | 0.0159 |
| 53.2 | A | 0.0966 | 0.844 | 0.0000 | 0.0868 |
| 54.5 | A | 0.0816 | 0.561 | 0.0122 | 0.0421 |
| 54.8 | A | 0.1461 | 0.401 | 0.0103 | 0.0554 |
| 55.4 | A | 0.1355 | 0.563 | 0.0038 | 0.0530 |
| 55.9 | A | 0.0336 | 0.411 | -0.0075 | 0.0114 |
| 58.3 | A | 0.1165 | 0.402 | -0.0181 | 0.0675 |
| 59.3 | A | 0.0564 | 0.372 | -0.0028 | 0.0148 |
| 60.3 | A | 0.0752 | 0.738 | 0.0000 | 0.0537 |
| 61.6 | A | 0.0283 | 0.476 | 0.0072 | 0.0072 |
| 63.2 | A | 0.0234 | 1.093 | 0.0017 | 0.0170 |
| 63.5 | A | 0.0233 | 0.718 | 0.0004 | 0.0100 |
| 65.2 | A | 0.0114 | 0.167 | 0.0002 | 0.0011 |
| 66.7 | A | 0.0594 | 1.637 | -0.0099 | 0.0903 |
| 67.5 | A | 0.0321 | 0.671 | -0.0013 | 0.0108 |
| 68.6 | A | 0.0204 | 0.880 | -0.0003 | 0.0127 |
| 70.9 | A | 0.0786 | 0.509 | 0.0120 | 0.0234 |
| 71.7 | A | 0.2118 | 0.611 | 0.0555 | 0.0639 |
| 72.2 | A | 0.1445 | 0.676 | -0.0141 | 0.0316 |
| 74.2 | A | 0.0430 | 0.902 | -0.0018 | 0.0145 |
| 76.4 | A | 0.0233 | 0.685 | 0.0000 | 0.0069 |
| 78.8 | A | 0.0289 | 0.593 | 0.0002 | 0.0072 |
| 80.1 | A | 0.0368 | 1.667 | -0.0171 | 0.0232 |
| 81.1 | A | 0.0609 | 0.714 | -0.0050 | 0.0159 |
| 83.2 | A | 0.1144 | 1.307 | -0.0417 | 0.0592 |
| 83.7 | A | 0.3106 | 0.821 | -0.0404 | 0.0707 |
| 85.6 | A | 0.1504 | 0.926 | 0.0499 | 0.0499 |
| 86.5 | A | 0.0901 | 0.238 | 0.0017 | 0.0122 |
| 87.5 | A | 0.0624 | 0.677 | 0.0146 | 0.0146 |
| 89.3 | A | 0.0755 | 1.764 | -0.0246 | 0.0546 |
| 91.1 | A | 0.0805 | 0.698 | 0.0023 | 0.0164 |
| 94.3 | A | 0.2334 | 2.440 | 0.0731 | 0.1586 |
| 96.7 | A | 0.1030 | 2.623 | 0.0176 | 0.0552 |
| 97.4 | A | 0.0861 | 2.934 | 0.0175 | 0.0478 |
| 100.0 | A | 0.1789 | 2.750 | 0.0172 | 0.1683 |
| 101.0 | A | 0.0481 | 3.075 | -0.0175 | 0.0392 |
| 104.7 | A | 0.0403 | 1.220 | -0.0040 | 0.0136 |
| 104.9 | A | 0.0280 | 0.410 | 0.0001 | 0.0025 |
| 107.1 | A | 0.0756 | 1.904 | -0.0317 | 0.0317 |
| 108.5 | A | 0.0238 | 0.442 | -0.0001 | 0.0013 |
| 112.9 | A | 0.0264 | 0.490 | -0.0010 | 0.0022 |
| 117.8 | A | 0.0025 | 1.724 | 0.0000 | 0.0006 |
| 121.0 | A | 0.0204 | 0.757 | -0.0024 | 0.0027 |
| 123.1 | A | 0.1002 | 0.794 | 0.0038 | 0.0214 |
| 127.2 | A | 0.0125 | 0.295 | 0.0000 | 0.0004 |
| 127.9 | A | 0.0115 | 0.303 | 0.0002 | 0.0005 |
| 130.4 | A | 0.0757 | 0.740 | -0.0001 | 0.0088 |
| 135.0 | A | 0.1094 | 0.706 | -0.0024 | 0.0140 |
| 135.7 | A | 0.4887 | 0.433 | -0.0373 | 0.0373 |
| 144.3 | A | 0.0873 | 9.480 | 0.0674 | 0.1444 |
| 159.9 | A | 0.3150 | 0.478 | 0.0028 | 0.0336 |
| 164.5 | A | 0.0845 | 1.833 | -0.0152 | 0.0152 |
| 166.6 | A | 0.0119 | 0.411 | -0.0003 | 0.0004 |
| 175.6 | A | 0.0750 | 0.574 | -0.0015 | 0.0045 |
| 176.1 | A | 0.0332 | 0.569 | -0.0006 | 0.0011 |
| 178.3 | A | 0.0110 | 9.265 | -0.0042 | 0.0099 |
| 180.5 | A | 0.1774 | 0.883 | 0.0039 | 0.0127 |
| 182.9 | A | 0.0760 | 4.718 | 0.0004 | 0.0236 |
| 185.0 | A | 0.6086 | 2.084 | 0.0896 | 0.0896 |
| 185.4 | A | 0.3322 | 5.225 | 0.0057 | 0.0985 |
| 186.0 | A | 0.3675 | 1.273 | -0.0238 | 0.0280 |
| 186.2 | A | 0.3256 | 2.449 | -0.0124 | 0.0525 |
| 186.9 | A | 0.3139 | 2.149 | -0.0007 | 0.0522 |
| 188.4 | A | 0.0670 | 1.308 | -0.0020 | 0.0080 |
| 188.7 | A | 0.2256 | 2.483 | -0.0386 | 0.0451 |
| 189.0 | A | 0.2854 | 5.704 | -0.1609 | 0.1609 |
| 190.8 | A | 0.5954 | 2.533 | -0.0001 | 0.0955 |
| 191.5 | A | 0.1129 | 2.746 | 0.0055 | 0.0386 |
| 193.3 | A | 0.0241 | 6.736 | -0.0018 | 0.0139 |
| 194.7 | A | 0.0687 | 0.926 | 0.0002 | 0.0042 |
| 197.5 | A | 0.2208 | 3.184 | -0.0006 | 0.0514 |
| 199.0 | A | 0.0761 | 3.213 | -0.0166 | 0.0185 |
| 201.6 | A | 0.2519 | 3.440 | 0.0013 | 0.0422 |
| 202.0 | A | 0.2908 | 3.826 | 0.0025 | 0.0680 |
| 204.9 | A | 0.1563 | 6.309 | -0.0624 | 0.0624 |
| 208.7 | A | 0.3452 | 3.525 | 0.0547 | 0.0553 |
| 209.6 | A | 0.2028 | 2.801 | 0.0003 | 0.0418 |
| 212.2 | A | 0.2647 | 5.742 | -0.1233 | 0.1233 |
| 214.7 | A | 0.4376 | 1.905 | 0.0144 | 0.0360 |
| 219.7 | A | 0.2883 | 3.806 | -0.0013 | 0.0697 |
| 272.6 | A | 0.0056 | 0.174 | 0.0000 | 0.0000 |
| 272.6 | A | 0.0285 | 0.198 | 0.0000 | 0.0002 |
| 279.8 | A | 0.0379 | 4.155 | 0.0026 | 0.0055 |
| 293.7 | A | 0.3589 | 0.468 | 0.0024 | 0.0025 |
| 294.4 | A | 1.0601 | 0.315 | 0.0017 | 0.0110 |
| 295.7 | A | 0.4226 | 0.934 | 0.0085 | 0.0085 |
| 296.9 | A | 1.0777 | 0.193 | 0.0000 | 0.0049 |
| 303.3 | A | 0.2254 | 1.313 | 0.0000 | 0.0097 |
| 309.7 | A | 0.0050 | 1.559 | 0.0000 | 0.0003 |
| 319.4 | A | 0.2370 | 2.210 | 0.0165 | 0.0165 |
| 322.3 | A | 0.1257 | 3.572 | 0.0033 | 0.0211 |
| 322.4 | A | 0.3386 | 3.058 | 0.0004 | 0.0284 |
| 323.5 | A | 0.4582 | 1.558 | 0.0001 | 0.0203 |
| 327.6 | A | 0.1095 | 2.821 | 0.0004 | 0.0180 |
| 331.3 | A | 0.7184 | 3.662 | -0.0005 | 0.0666 |
| 334.1 | A | 0.2762 | 3.221 | -0.0059 | 0.0272 |
| 341.3 | A | 0.0869 | 1.440 | 0.0000 | 0.0022 |
| 342.2 | A | 0.0459 | 9.769 | -0.0064 | 0.0069 |
| 354.6 | A | 0.3353 | 4.794 | 0.0419 | 0.0419 |
| 356.1 | A | 0.3438 | 1.620 | -0.0094 | 0.0215 |
| 357.1 | A | 0.0670 | 1.597 | -0.0020 | 0.0022 |
| 358.1 | A | 0.0296 | 2.060 | -0.0001 | 0.0017 |
| 359.3 | A | 0.5133 | 0.868 | 0.0023 | 0.0088 |
| 365.2 | A | 0.4602 | 3.587 | -0.0098 | 0.0244 |

Together with the electrons' part, the tensor at zero strain is:

```
-0.012  -0.195   0.137
-0.009  -0.351   0.032
-0.010  -0.236  -0.472
-0.004  -0.043  -0.422
 0.078   0.006  -0.007
-0.281   0.005  -0.003
```

So r₃₃ is -0.323 from the electrons plus -0.149 from the ions, or -0.472 pm/V. The bound on d gives an error of 0.280, an error of 0.62 Å² in each atom's Raman slopes 0.026, the tests of the frequencies 0.000 and the error of ε∞ 0.008, which is 0.281 in quadrature. A slow field also strains the crystal, which adds a part that isn't included. The light's frequency is taken as zero.

The error bars are numerical, and rounded up. They leave out the functional's own error, which is usually the larger, and all effects of temperature.
